# Local structure and the atoms' vibrations: KTlV6Ag2Au2O18, polymorph S185

The nominal charges in KTlV6Ag2Au2O18 are K +1, Tl +1, V +5, Ag +1, Au +1 and O -2.

Local structure and the atoms' vibrations of polymorph S185: near contacts, from the learned potential's harmonic phonons
| Pair | Contacts in the primitive cell | Mean length (Å) | Static variance (Å²) | Thermal σ² at 20 K (Å²) | At 300 K | Range of lengths (Å) | Range of σ² at 300 K |
| --- | --- | --- | --- | --- | --- | --- | --- |
| K–O from 2.59 Å | 16 | 2.762 | 0.0104 | 0.0063 | 0.0171 | 2.592 to 2.948 | 0.0096 to 0.0282 |
| K–O from 3.17 Å | 2 | 3.187 | 0.0002 | 0.0083 | 0.0294 | 3.173 to 3.201 | 0.0261 to 0.0327 |
| K–O from 3.41 Å | 1 | 3.407 | 0.0000 | 0.0069 | 0.0203 | 3.407 to 3.407 | 0.0203 to 0.0203 |
| V–O | 48 | 1.776 | 0.0121 | 0.0021 | 0.0027 | 1.623 to 1.985 | 0.0016 to 0.0053 |
| Ag–O | 26 | 2.544 | 0.0329 | 0.0062 | 0.0273 | 2.276 to 2.935 | 0.0092 to 0.0618 |
| Au–O | 8 | 2.007 | 0.0011 | 0.0022 | 0.0029 | 1.979 to 2.073 | 0.0024 to 0.0041 |
| Tl–O from 2.59 Å | 12 | 2.795 | 0.0185 | 0.0060 | 0.0259 | 2.591 to 3.036 | 0.0132 to 0.0466 |
| Tl–O from 3.31 Å | 1 | 3.310 | 0.0000 | 0.0076 | 0.0390 | 3.310 to 3.310 | 0.0390 to 0.0390 |

The atoms' vibrations in S185, where β is the reduced partition function ratio for a nominal isotope one unit heavier than the element's mean mass
| Element | Kinetic energy at 300 K (meV) | Mean force constant (N/m) | 1000 ln β per mass unit at 300 K | At 600 K |
| --- | --- | --- | --- | --- |
| O | 54.83 | 240 | 36.53 | 10.25 |
| K | 40.44 | 52 | 1.60 | 0.41 |
| V | 51.28 | 590 | 9.31 | 2.60 |
| Ag | 39.31 | 46 | 0.19 | 0.05 |
| Au | 39.90 | 187 | 0.22 | 0.06 |
| Tl | 38.99 | 34 | 0.04 | 0.01 |

Limits and warnings
The motion is harmonic, so the peaks are symmetric. These values have no error bar of their own.
For Ag in S185 57% of the rms force isn't harmonic at 300 K, so that element's motion is rough from there.
No separate long-range electric term is added to the phonons, so the splitting of longitudinal from transverse optical modes is missing at Γ and rough near it.
The list of V–O contacts stops at a gap after 1.985 Å. The next, at 2.058 Å, is still a close one, so the count doesn't give the coordination number.

Wall time and hardware
The phonons, the pair distributions and the neutron spectra together, in the learned potential, for S185 (60 atoms in the cell): 125 s on one H100 and 20 CPU cores, both shared with up to five other calculations.
